# Ordering by a cluster expansion and Monte Carlo: ZnSb12O19

DFT here is VASP in r²SCAN+rVV10.

## The cells

The lattice of ZnSb12O19 (F3), in its primitive cell (Å, degrees and fractional coordinates), with the shared sites' fillings Zn 0.0769, Sb 0.923
P1; a 9.690, b 9.848, c 12.111, α 71.1, β 73.9, γ 84.8
Zn/Sb 0.007 0.987 0.454
Zn/Sb 0.634 0.914 0.104
Zn/Sb 0.064 0.605 0.531
Zn/Sb 0.901 0.374 0.438
Zn/Sb 0.379 0.095 0.893
Zn/Sb 0.167 0.179 0.649
Zn/Sb 0.829 0.800 0.316
Zn/Sb 0.818 0.160 0.727
Zn/Sb 0.207 0.804 0.212
Zn/Sb 0.560 0.349 0.506
Zn/Sb 0.454 0.711 0.467
Zn/Sb 0.686 0.545 0.701
Zn/Sb 0.304 0.440 0.299
O 0.734 0.276 0.572
O 0.989 0.243 0.586
O 0.236 0.030 0.839
O 0.229 0.009 0.595
O 0.781 0.966 0.469
O 0.769 0.991 0.210
O 0.028 0.797 0.431
O 0.010 0.800 0.196
O 0.534 0.769 0.577
O 0.721 0.744 0.207
O 0.724 0.465 0.377
O 0.934 0.535 0.477
O 0.210 0.561 0.414
O 0.257 0.734 0.560
O 0.448 0.268 0.733
O 0.287 0.265 0.433
O 0.999 0.068 0.782
O 0.479 0.513 0.562
O 0.478 0.514 0.306
Zn/Sb 0.015 0.981 0.954
Zn/Sb 0.626 0.917 0.613
Zn/Sb 0.058 0.596 0.045
Zn/Sb 0.919 0.360 0.924
Zn/Sb 0.382 0.100 0.380
Zn/Sb 0.170 0.184 0.147
Zn/Sb 0.829 0.789 0.823
Zn/Sb 0.814 0.172 0.225
Zn/Sb 0.204 0.807 0.701
Zn/Sb 0.557 0.329 0.023
Zn/Sb 0.410 0.671 0.959
Zn/Sb 0.647 0.576 0.174
Zn/Sb 0.331 0.428 0.782
O 0.742 0.288 0.061
O 0.987 0.250 0.087
O 0.231 0.050 0.328
O 0.232 0.016 0.089
O 0.788 0.961 0.960
O 0.769 0.980 0.717
O 0.034 0.790 0.934
O 0.006 0.794 0.694
O 0.548 0.752 0.082
O 0.713 0.739 0.711
O 0.749 0.465 0.853
O 0.966 0.538 0.937
O 0.247 0.555 0.952
O 0.253 0.713 0.082
O 0.467 0.249 0.227
O 0.280 0.263 0.936
O 0.990 0.074 0.284
O 0.496 0.506 0.058
O 0.492 0.505 0.814

The last line of VASP's OSZICAR on the fine mesh, in eV for the primitive cell
F3-1, 64 atoms: 1 F= -.93388229E+03 E0= -.93388229E+03  d E =-.140916E-16
O2, 64 atoms: 1 F= -.93348271E+03 E0= -.93348271E+03  d E =-.315637E-26
O3, 64 atoms: 1 F= -.93329933E+03 E0= -.93329933E+03  d E =-.222586E-17
O4, 64 atoms: 1 F= -.93329301E+03 E0= -.93329301E+03  d E =-.394817E-22
O5, 64 atoms: 1 F= -.93313717E+03 E0= -.93313717E+03  d E =-.120995E-24
O6, 64 atoms: 1 F= -.93305446E+03 E0= -.93305446E+03  d E =-.484075E-14
O7, 64 atoms: 1 F= -.93304841E+03 E0= -.93304841E+03  d E =-.114642E-18
O8, 64 atoms: 1 F= -.93296824E+03 E0= -.93296824E+03  d E =-.204690E-22
O9, 64 atoms: 1 F= -.93289627E+03 E0= -.93289627E+03  d E =-.100415E-11
O10, 64 atoms: 1 F= -.93281434E+03 E0= -.93281434E+03  d E =-.814046E-18
O11, 64 atoms: 1 F= -.93278310E+03 E0= -.93278310E+03  d E =-.507748E-19
O12, 64 atoms: 1 F= -.93272734E+03 E0= -.93272734E+03  d E =-.444265E-12
O13, 64 atoms: 1 F= -.93251369E+03 E0= -.93251369E+03  d E =-.362657E-16

Orderings in DFT, in meV per atom from the lowest. Those without an earlier name are named O with their rank
| Ordering | Atoms | Space group | Volume (Å³/atom) | Gap in r²SCAN+rVV10 (eV) | DFT | Predicted with it left out |
| --- | --- | --- | --- | --- | --- | --- |
| F3-1 | 64 | P1 | 16.36 | 2.894 | 0.00 | 11.69 |
| O2 | 64 | P1 | 16.09 | 2.764 | 6.24 | 7.76 |
| O3 | 64 | P1 | 16.30 | 2.861 | 9.11 | 8.79 |
| O4 | 64 | P1 | 16.61 | 3.055 | 9.21 | 12.38 |
| O5 | 64 | P1 | 16.29 | 2.807 | 11.64 | 7.96 |
| O6 | 64 | P1 | 16.12 | 2.650 | 12.93 | 14.00 |
| O7 | 64 | P1 | 16.19 | 2.864 | 13.03 | 16.72 |
| O8 | 64 | P1 | 16.38 | 2.682 | 14.28 | 13.32 |
| O9 | 64 | P1 | 16.17 | 2.874 | 15.41 | 13.74 |
| O10 | 64 | P1 | 16.31 | 2.729 | 16.69 | 10.42 |
| O11 | 64 | P1 | 16.50 | 2.915 | 17.17 | 16.88 |
| O12 | 64 | P1 | 16.44 | 2.816 | 18.05 | 13.91 |
| O13 | 64 | P1 | 16.56 | 2.844 | 21.38 | 17.70 |

## The lowest new orderings as DFT relaxed them

O2: a 9.609, b 9.896, c 11.949, α 69.6, β 75.3, γ 84.7
Sb 0.970 0.982 0.472
Sb 0.612 0.917 0.109
Sb 0.098 0.610 0.500
Sb 0.912 0.358 0.425
Sb 0.388 0.073 0.915
Sb 0.165 0.177 0.670
Sb 0.825 0.777 0.320
Sb 0.802 0.178 0.735
Zn 0.192 0.804 0.206
Sb 0.562 0.354 0.481
Sb 0.457 0.723 0.459
Sb 0.690 0.587 0.666
Sb 0.327 0.420 0.254
O 0.733 0.310 0.566
O 0.982 0.257 0.594
O 0.223 0.052 0.854
O 0.221 0.011 0.605
O 0.754 0.990 0.474
O 0.753 0.982 0.211
O 0.986 0.791 0.450
O 0.993 0.789 0.191
O 0.535 0.746 0.591
O 0.702 0.736 0.210
O 0.732 0.460 0.351
O 0.967 0.547 0.415
O 0.249 0.672 0.351
O 0.261 0.747 0.554
O 0.451 0.244 0.755
O 0.279 0.265 0.428
O 0.990 0.062 0.788
O 0.474 0.511 0.544
O 0.490 0.483 0.300
Sb 0.991 0.969 0.973
Sb 0.617 0.945 0.633
Sb 0.088 0.596 0.057
Sb 0.922 0.353 0.911
Sb 0.369 0.088 0.397
Sb 0.161 0.164 0.176
Sb 0.849 0.704 0.847
Sb 0.793 0.175 0.210
Sb 0.210 0.799 0.708
Zn 0.529 0.319 0.030
Sb 0.427 0.683 0.957
Sb 0.662 0.567 0.162
Sb 0.356 0.412 0.805
O 0.731 0.276 0.032
O 0.977 0.237 0.080
O 0.214 0.030 0.344
O 0.234 0.011 0.106
O 0.776 0.955 0.970
O 0.758 0.011 0.703
O 0.035 0.782 0.939
O 0.013 0.770 0.703
O 0.542 0.742 0.077
O 0.717 0.761 0.705
O 0.809 0.524 0.809
O 0.977 0.529 0.938
O 0.269 0.553 0.948
O 0.251 0.718 0.073
O 0.435 0.242 0.223
O 0.373 0.258 0.970
O 0.972 0.065 0.289
O 0.489 0.499 0.070
O 0.533 0.493 0.811
Energy 6.24 meV per atom.

O3: a 9.713, b 9.941, c 12.062, α 69.8, β 72.6, γ 84.2
Sb 0.979 0.999 0.458
Sb 0.615 0.923 0.105
Sb 0.058 0.609 0.540
Sb 0.894 0.387 0.450
Sb 0.383 0.090 0.900
Sb 0.166 0.189 0.629
Sb 0.817 0.812 0.317
Sb 0.801 0.126 0.772
Sb 0.203 0.788 0.241
Sb 0.548 0.344 0.507
Sb 0.468 0.718 0.466
Zn 0.711 0.546 0.682
Sb 0.337 0.410 0.248
O 0.720 0.281 0.569
O 0.974 0.246 0.594
O 0.237 0.017 0.853
O 0.216 0.002 0.594
O 0.761 0.979 0.469
O 0.765 0.002 0.202
O 0.005 0.804 0.443
O 0.009 0.796 0.211
O 0.510 0.776 0.590
O 0.726 0.757 0.199
O 0.706 0.479 0.366
O 0.858 0.536 0.535
O 0.148 0.581 0.381
O 0.259 0.734 0.545
O 0.431 0.257 0.729
O 0.270 0.247 0.433
O 0.003 0.056 0.784
O 0.490 0.514 0.565
O 0.470 0.498 0.303
Sb 0.028 0.973 0.959
Sb 0.616 0.921 0.628
Sb 0.081 0.587 0.044
Sb 0.953 0.364 0.898
Sb 0.372 0.078 0.387
Sb 0.169 0.181 0.152
Sb 0.822 0.732 0.820
Sb 0.801 0.196 0.200
Sb 0.202 0.794 0.701
Zn 0.616 0.403 0.957
Sb 0.429 0.692 0.971
Sb 0.664 0.568 0.188
Sb 0.363 0.430 0.783
O 0.761 0.281 0.024
O 0.995 0.249 0.072
O 0.215 0.035 0.335
O 0.228 0.016 0.092
O 0.773 0.970 0.955
O 0.771 0.968 0.720
O 0.044 0.783 0.940
O 0.006 0.773 0.689
O 0.548 0.744 0.090
O 0.720 0.740 0.694
O 0.810 0.511 0.824
O 0.010 0.535 0.922
O 0.282 0.575 0.946
O 0.254 0.710 0.100
O 0.458 0.239 0.231
O 0.301 0.264 0.943
O 0.977 0.082 0.280
O 0.498 0.504 0.063
O 0.549 0.445 0.811
Energy 9.11 meV per atom.

## Every temperature

Canonical Monte Carlo (mchammer), cooling 16 boxes of 4×4×4 cells with 1664 shared sites, for about 249 kept sweeps at each temperature. Energies are from the lowest ordering in DFT, and ± is the standard error over the boxes. Vibrations are left out. The random limit, as the mean of 60 random fillings of one box, has 15.79 meV per atom (its height over that ordering's fitted energy varies by ± 5.53 over refits), and an entropy of 0.1102 k per atom, from which the rest is integrated. Its error grows on cooling, and can take it below zero
| T (K) | Energy (meV/atom) | Heat capacity (k per shared site) | Entropy (k/atom) | Free energy (meV/atom) |
| --- | --- | --- | --- | --- |
| 40000 | 15.75 ± 0.01 | 0.000 ± 0.000 | 0.1102 | −363.98 |
| 16000 | 15.18 ± 0.01 | 0.002 ± 0.000 | 0.1099 | −136.31 |
| 9000 | 14.46 ± 0.02 | 0.005 ± 0.000 | 0.1091 | −70.19 |
| 6000 | 13.60 ± 0.01 | 0.013 ± 0.000 | 0.1078 | −42.12 |
| 4000 | 12.15 ± 0.02 | 0.032 ± 0.001 | 0.1043 | −23.79 |
| 3000 | 10.60 ± 0.02 | 0.061 ± 0.002 | 0.0990 | −15.00 |
| 2400 | 9.08 ± 0.01 | 0.091 ± 0.002 | 0.0924 | −10.03 |
| 2000 | 7.59 ± 0.01 | 0.128 ± 0.003 | 0.0845 | −6.97 |
| 1801 | 6.68 ± 0.01 | 0.139 ± 0.003 | 0.0789 | −5.56 |
| 1700 | 6.16 ± 0.01 | 0.142 ± 0.003 | 0.0754 | −4.89 |
| 1662 | 5.96 ± 0.01 | 0.153 ± 0.002 | 0.0741 | −4.65 |
| 1593 | 5.60 ± 0.01 | 0.153 ± 0.002 | 0.0715 | −4.21 |
| 1524 | 5.21 ± 0.01 | 0.155 ± 0.002 | 0.0686 | −3.80 |
| 1450 | 4.79 ± 0.01 | 0.161 ± 0.002 | 0.0653 | −3.37 |
| 1385 | 4.42 ± 0.01 | 0.165 ± 0.003 | 0.0623 | −3.01 |
| 1316 | 4.03 ± 0.01 | 0.164 ± 0.003 | 0.0589 | −2.65 |
| 1247 | 3.63 ± 0.01 | 0.164 ± 0.003 | 0.0553 | −2.31 |
| 1200 | 3.36 ± 0.00 | 0.164 ± 0.002 | 0.0527 | −2.09 |
| 1108 | 2.86 ± 0.01 | 0.159 ± 0.003 | 0.0477 | −1.69 |
| 1050 | 2.55 ± 0.01 | 0.149 ± 0.003 | 0.0444 | −1.46 |
| 900 | 1.80 ± 0.01 | 0.133 ± 0.004 | 0.0354 | −0.94 |
| 780 | 1.30 ± 0.01 | 0.116 ± 0.005 | 0.0285 | −0.61 |
| 680 | 0.91 ± 0.01 | 0.090 ± 0.004 | 0.0222 | −0.39 |
| 600 | 0.66 ± 0.01 | 0.084 ± 0.003 | 0.0176 | −0.25 |
| 520 | 0.43 ± 0.01 | 0.071 ± 0.006 | 0.0128 | −0.15 |
| 450 | 0.25 ± 0.01 | 0.051 ± 0.004 | 0.0085 | −0.08 |
| 390 | 0.13 ± 0.01 | 0.034 ± 0.005 | 0.0052 | −0.05 |
| 340 | 0.08 ± 0.01 | 0.029 ± 0.004 | 0.0037 | −0.03 |
| 300 | 0.04 ± 0.01 | 0.015 ± 0.003 | 0.0022 | −0.02 |
| 260 | 0.01 ± 0.00 | 0.004 ± 0.002 | 0.0008 | −0.01 |
| 225 | 0.01 ± 0.00 | 0.002 ± 0.001 | 0.0008 | −0.01 |
| 195 | 0.00 ± 0.00 | 0.000 ± 0.000 | 0.0004 | −0.01 |
| 170 | 0.00 ± 0.00 | 0.000 ± 0.000 | 0.0004 | −0.01 |
| 145 | 0.00 ± 0.00 | 0.000 ± 0.000 | 0.0004 | 0.00 |
| 125 | 0.00 ± 0.00 | 0.000 ± 0.000 | 0.0004 | 0.00 |
| 105 | 0.00 ± 0.00 | 0.000 ± 0.000 | 0.0004 | 0.00 |
| 90 | 0.00 ± 0.00 | 0.000 ± 0.000 | 0.0004 | 0.00 |
| 75 | 0.00 ± 0.00 | 0.000 ± 0.000 | 0.0004 | 0.00 |
| 62 | 0.00 ± 0.00 | 0.000 ± 0.000 | 0.0004 | 0.00 |
| 50 | 0.00 ± 0.00 | 0.000 ± 0.000 | 0.0004 | 0.00 |
| 40 | 0.00 ± 0.00 | 0.000 ± 0.000 | 0.0004 | 0.00 |

Order of Zn/Sb in those boxes. The strongest wave's share of the occupations' variance, and the correlation beyond a quarter of the box along each axis (a root mean square), are near 0 without long-range order. Both leave out the order that comes from each element's preference for kinds of site, which the next table has, so they are also 0 in a crystal that is fully ordered in that way
| T (K) | Strongest wave | Far along a | Far along b | Far along c |
| --- | --- | --- | --- | --- |
| 40000 | 0.045 | 0.03 | 0.03 | 0.03 |
| 16000 | 0.045 | 0.03 | 0.03 | 0.03 |
| 9000 | 0.045 | 0.03 | 0.03 | 0.03 |
| 6000 | 0.045 | 0.03 | 0.03 | 0.03 |
| 4000 | 0.046 | 0.03 | 0.03 | 0.03 |
| 3000 | 0.046 | 0.03 | 0.03 | 0.03 |
| 2400 | 0.045 | 0.03 | 0.03 | 0.03 |
| 2000 | 0.043 | 0.03 | 0.03 | 0.03 |
| 1801 | 0.041 | 0.03 | 0.03 | 0.03 |
| 1700 | 0.039 | 0.03 | 0.03 | 0.03 |
| 1662 | 0.039 | 0.03 | 0.03 | 0.03 |
| 1593 | 0.038 | 0.03 | 0.03 | 0.03 |
| 1524 | 0.037 | 0.03 | 0.03 | 0.03 |
| 1450 | 0.035 | 0.03 | 0.03 | 0.03 |
| 1385 | 0.034 | 0.03 | 0.03 | 0.03 |
| 1316 | 0.033 | 0.03 | 0.03 | 0.03 |
| 1247 | 0.031 | 0.03 | 0.03 | 0.03 |
| 1200 | 0.030 | 0.03 | 0.02 | 0.03 |
| 1108 | 0.028 | 0.02 | 0.02 | 0.02 |
| 1050 | 0.027 | 0.02 | 0.02 | 0.02 |
| 900 | 0.023 | 0.02 | 0.02 | 0.02 |
| 780 | 0.019 | 0.02 | 0.02 | 0.02 |
| 680 | 0.015 | 0.01 | 0.01 | 0.01 |
| 600 | 0.011 | 0.01 | 0.01 | 0.01 |
| 520 | 0.008 | 0.01 | 0.01 | 0.01 |
| 450 | 0.004 | 0.00 | 0.00 | 0.00 |
| 390 | 0.002 | 0.00 | 0.00 | 0.00 |
| 340 | 0.001 | 0.00 | 0.00 | 0.00 |
| 300 | 0.000 | 0.00 | 0.00 | 0.00 |
| 260 | 0.000 | 0.00 | 0.00 | 0.00 |
| 225 | 0.000 | 0.00 | 0.00 | 0.00 |
| 195 | 0.000 | 0.00 | 0.00 | 0.00 |
| 170 | 0.000 | 0.00 | 0.00 | 0.00 |
| 145 | 0.000 | 0.00 | 0.00 | 0.00 |
| 125 | 0.000 | 0.00 | 0.00 | 0.00 |
| 105 | 0.000 | 0.00 | 0.00 | 0.00 |
| 90 | 0.000 | 0.00 | 0.00 | 0.00 |
| 75 | 0.000 | 0.00 | 0.00 | 0.00 |
| 62 | 0.000 | 0.00 | 0.00 | 0.00 |
| 50 | 0.000 | 0.00 | 0.00 | 0.00 |
| 40 | 0.000 | 0.00 | 0.00 | 0.00 |

The three sizes side by side, as 2×2×2 / 4×4×2 / 4×4×4 cells, with about 2667 / 679 / 249 kept sweeps at each temperature. A larger box whose energy stays above a smaller one's may have fallen out of equilibrium, and its entropy is then too high
| T (K) | Energy (meV/atom) | Heat capacity (k per shared site) | Strongest wave of Zn/Sb |
| --- | --- | --- | --- |
| 40000 | 15.73 / 15.75 / 15.75 | 0.00 / 0.00 / 0.00 | 0.18 / 0.08 / 0.04 |
| 16000 | 15.21 / 15.22 / 15.18 | 0.00 / 0.00 / 0.00 | 0.17 / 0.08 / 0.04 |
| 9000 | 14.44 / 14.48 / 14.46 | 0.01 / 0.01 / 0.01 | 0.18 / 0.08 / 0.05 |
| 6000 | 13.54 / 13.57 / 13.60 | 0.01 / 0.01 / 0.01 | 0.18 / 0.08 / 0.05 |
| 4000 | 12.07 / 12.14 / 12.15 | 0.03 / 0.03 / 0.03 | 0.18 / 0.08 / 0.05 |
| 3000 | 10.53 / 10.65 / 10.60 | 0.06 / 0.06 / 0.06 | 0.18 / 0.08 / 0.05 |
| 2400 | 8.93 / 9.05 / 9.08 | 0.09 / 0.09 / 0.09 | 0.17 / 0.08 / 0.05 |
| 2000 | 7.49 / 7.58 / 7.59 | 0.12 / 0.12 / 0.13 | 0.16 / 0.08 / 0.04 |
| 1801 | 6.60 / 6.67 / 6.68 | 0.14 / 0.14 / 0.14 | 0.15 / 0.07 / 0.04 |
| 1700 | 6.05 / 6.14 / 6.16 | 0.15 / 0.15 / 0.14 | 0.15 / 0.07 / 0.04 |
| 1662 | 5.85 / 5.95 / 5.96 | 0.15 / 0.15 / 0.15 | 0.15 / 0.07 / 0.04 |
| 1593 | 5.51 / 5.58 / 5.60 | 0.16 / 0.16 / 0.15 | 0.14 / 0.07 / 0.04 |
| 1524 | 5.10 / 5.20 / 5.21 | 0.16 / 0.16 / 0.16 | 0.14 / 0.07 / 0.04 |
| 1450 | 4.70 / 4.78 / 4.79 | 0.17 / 0.16 / 0.16 | 0.13 / 0.06 / 0.04 |
| 1385 | 4.36 / 4.40 / 4.42 | 0.16 / 0.16 / 0.17 | 0.13 / 0.06 / 0.03 |
| 1316 | 3.89 / 4.02 / 4.03 | 0.16 / 0.17 / 0.16 | 0.12 / 0.06 / 0.03 |
| 1247 | 3.53 / 3.61 / 3.63 | 0.16 / 0.17 / 0.16 | 0.12 / 0.06 / 0.03 |
| 1200 | 3.28 / 3.36 / 3.36 | 0.16 / 0.16 / 0.16 | 0.11 / 0.05 / 0.03 |
| 1108 | 2.76 / 2.85 / 2.86 | 0.15 / 0.16 / 0.16 | 0.10 / 0.05 / 0.03 |
| 1050 | 2.45 / 2.54 / 2.55 | 0.14 / 0.16 / 0.15 | 0.10 / 0.05 / 0.03 |
| 900 | 1.72 / 1.78 / 1.80 | 0.13 / 0.13 / 0.13 | 0.08 / 0.04 / 0.02 |
| 780 | 1.19 / 1.27 / 1.30 | 0.12 / 0.11 / 0.12 | 0.06 / 0.03 / 0.02 |
| 680 | 0.77 / 0.91 / 0.91 | 0.10 / 0.10 / 0.09 | 0.04 / 0.03 / 0.01 |
| 600 | 0.54 / 0.63 / 0.66 | 0.09 / 0.08 / 0.08 | 0.02 / 0.02 / 0.01 |
| 520 | 0.30 / 0.40 / 0.43 | 0.08 / 0.07 / 0.07 | 0.01 / 0.01 / 0.01 |
| 450 | 0.13 / 0.24 / 0.25 | 0.05 / 0.05 / 0.05 | 0.00 / 0.01 / 0.00 |
| 390 | 0.05 / 0.12 / 0.13 | 0.02 / 0.04 / 0.03 | 0.00 / 0.00 / 0.00 |
| 340 | 0.02 / 0.06 / 0.08 | 0.01 / 0.03 / 0.03 | 0.00 / 0.00 / 0.00 |
| 300 | 0.01 / 0.03 / 0.04 | 0.01 / 0.02 / 0.01 | 0.00 / 0.00 / 0.00 |
| 260 | 0.00 / 0.01 / 0.01 | 0.00 / 0.01 / 0.00 | 0.00 / 0.00 / 0.00 |
| 225 | 0.00 / 0.00 / 0.01 | 0.00 / 0.00 / 0.00 | 0.00 / 0.00 / 0.00 |
| 195 | 0.00 / 0.00 / 0.00 | 0.00 / 0.00 / 0.00 | 0.00 / 0.00 / 0.00 |
| 170 | 0.00 / 0.00 / 0.00 | 0.00 / 0.00 / 0.00 | 0.00 / 0.00 / 0.00 |
| 145 | 0.00 / 0.00 / 0.00 | 0.00 / 0.00 / 0.00 | 0.00 / 0.00 / 0.00 |
| 125 | 0.00 / 0.00 / 0.00 | 0.00 / 0.00 / 0.00 | 0.00 / 0.00 / 0.00 |
| 105 | 0.00 / 0.00 / 0.00 | 0.00 / 0.00 / 0.00 | 0.00 / 0.00 / 0.00 |
| 90 | 0.00 / 0.00 / 0.00 | 0.00 / 0.00 / 0.00 | 0.00 / 0.00 / 0.00 |
| 75 | 0.00 / 0.00 / 0.00 | 0.00 / 0.00 / 0.00 | 0.00 / 0.00 / 0.00 |
| 62 | 0.00 / 0.00 / 0.00 | 0.00 / 0.00 / 0.00 | 0.00 / 0.00 / 0.00 |
| 50 | 0.00 / 0.00 / 0.00 | 0.00 / 0.00 / 0.00 | 0.00 / 0.00 / 0.00 |
| 40 | 0.00 / 0.00 / 0.00 | 0.00 / 0.00 / 0.00 | 0.00 / 0.00 / 0.00 |
